# A search for the first reaction for S3: RbMgAuBr4

Its self-consistent runs, the preliminary ones and those for corrections included. Energies and band edges depend on the cutoff and k-points, and different programs and functionals share no zero
| Program | Functional | Cutoff (eV) | Cell | Å³/atom | k-points | Energy (eV) | Pressure (GPa) | Largest force (eV/Å) |
| --- | --- | --- | --- | --- | --- | --- | --- | --- |
| VASP | r2scan+rvv10 (spin) | 500 | Mg1Br2 | 27.920 | 12 | −35.28991 |  | 0.0003 |
| VASP | r2scan+rvv10 | 600 | Mg1Br2 | 26.528 | 9 | −35.29247 | −0.004 | 0.0008 |
| VASP | r2scan+rvv10 | 600 | Mg1Br2 | 26.528 | 38 | −35.30372 | −0.064 | 0.0058 |
| VASP | r2scan+rvv10 (spin) | 500 | Rb2Au2Br6 | 33.890 | 7 | −218.52899 |  | 0.2036 |
| VASP | r2scan+rvv10 | 600 | Rb2Au2Br6 | 32.988 | 7 | −218.57887 | 0.018 | 0.0182 |
| VASP | r2scan+rvv10 | 600 | Rb2Au2Br6 | 32.988 | 24 | −218.62034 | −0.009 | 0.0814 |
| VASP | r2scan+rvv10 | 600 | Rb2Au2Br6 | 32.988 | 21 | −218.62094 | −0.020 | 0.0829 |
| VASP | r2scan+rvv10 (spin) | 500 | Rb2Mg2Br6 | 31.583 | 6 | −136.67367 |  | 0.0169 |
| VASP | r2scan+rvv10 | 600 | Rb2Mg2Br6 | 30.385 | 6 | −136.70178 | 0.034 | 0.0016 |
| VASP | r2scan+rvv10 | 600 | Rb2Mg2Br6 | 30.385 | 12 | −136.70387 | 0.042 | 0.0014 |
| VASP | r2scan+rvv10 (spin) | 500 | K6Ta2O8 | 17.767 | 10 | −236.38992 |  | 0.1772 |
| VASP | r2scan+rvv10 | 600 | K6Ta2O8 | 17.428 | 7 | −236.42810 | 0.002 | 0.0242 |
| VASP | r2scan+rvv10 | 600 | K6Ta2O8 | 17.428 | 42 | −236.42881 | 0.022 | 0.0221 |
| VASP | r2scan+rvv10 (spin) | 500 | K9O30Ta10 | 12.945 | 6 | −897.72050 |  | 0.1415 |
| VASP | r2scan+rvv10 | 600 | K9O30Ta10 | 12.833 | 10 | −897.83021 | 0.023 | 0.0106 |
| VASP | r2scan+rvv10 (spin) | 500 | K9O30Ta10 | 12.833 | 14 | −897.79682 |  | 0.0175 |
| VASP | r2scan+rvv10 | 500 | K9O30Ta10 | 12.833 | 14 | −897.78834 |  | 0.0184 |
| VASP | r2scan+rvv10 (spin) | 500 | K9O30Ta10 | 12.833 | 14 | −897.79192 |  | 0.0178 |
| VASP | r2scan+rvv10 (spin) | 500 | K9O30Ta10 | 12.833 | 14 | −897.79682 |  | 0.0176 |
| VASP | r2scan+rvv10 (spin) | 500 | K9O30Ta10 | 12.833 | 14 | −897.79680 |  | 0.0179 |
| VASP | r2scan+rvv10 (spin) | 500 | K9O30Ta10 | 12.833 | 14 | −897.79677 |  | 0.0170 |
| VASP | r2scan+rvv10 | 600 | K9O30Ta10 | 12.833 | 50 | −897.83760 | −0.015 | 0.0111 |
| VASP | r2scan+rvv10 (spin) | 500 | K4Ta8O22 | 12.392 | 4 | −669.77769 |  | 0.0743 |
| VASP | r2scan+rvv10 | 600 | K4Ta8O22 | 12.300 | 4 | −669.82407 | 0.037 | 0.0143 |
| VASP | r2scan+rvv10 | 600 | K4Ta8O22 | 12.300 | 10 | −669.82584 | 0.021 | 0.0150 |
| VASP | r2scan+rvv10 (spin) | 500 | K1Ta1O3 | 12.738 | 10 | −91.10489 |  | 0.0000 |
| VASP | r2scan+rvv10 | 600 | K1Ta1O3 | 12.627 | 8 | −91.10720 | 0.061 | 0.0000 |
| VASP | r2scan+rvv10 | 600 | K1Ta1O3 | 12.627 | 28 | −91.11709 | 0.030 | 0.0000 |
| VASP | r2scan+rvv10 (spin) | 500 | K4Ta4O12 | 15.782 | 8 | −362.74717 |  | 0.0910 |
| VASP | r2scan+rvv10 | 600 | K4Ta4O12 | 15.574 | 6 | −362.79051 | 0.061 | 0.0159 |
| VASP | r2scan+rvv10 | 600 | K4Ta4O12 | 15.574 | 24 | −362.79052 | 0.048 | 0.0142 |
| VASP | r2scan+rvv10 (spin) | 500 | K1Br1 | 36.099 | 8 | −25.18646 |  | 0.0000 |
| VASP | r2scan+rvv10 | 600 | K1Br1 | 34.927 | 8 | −25.19224 | 0.014 | 0.0000 |
| VASP | r2scan+rvv10 | 600 | K1Br1 | 34.927 | 20 | −25.19265 | 0.019 | 0.0000 |
| VASP | r2scan+rvv10 (spin) | 500 | K4Mg4Br12 | 28.703 | 5 | −242.31473 |  | 0.0693 |
| VASP | r2scan+rvv10 | 600 | K4Mg4Br12 | 27.696 | 4 | −242.37333 | 0.078 | 0.0119 |
| VASP | r2scan+rvv10 | 600 | K4Mg4Br12 | 27.696 | 16 | −242.37863 | 0.085 | 0.0133 |
| VASP | r2scan+rvv10 (spin) | 500 | Mg2Ta4O12 | 11.372 | 9 | −337.43949 |  | 0.0856 |
| VASP | r2scan+rvv10 | 600 | Mg2Ta4O12 | 11.303 | 6 | −337.47254 | −0.031 | 0.0010 |
| VASP | r2scan+rvv10 | 600 | Mg2Ta4O12 | 11.303 | 18 | −337.47010 | 0.021 | 0.0030 |
